# HSE06 under pressure for F2-1: Si3Sn2Se9O

Its self-consistent runs, the preliminary ones and those for corrections included. Energies and band edges depend on the cutoff and k-points, and different programs and functionals share no zero. A gap that is reported also takes in k-points off these meshes
| Program | Functional | Cutoff (eV) | Cell | Å³/atom | k-points | Energy (eV) | Band edges on its mesh (eV) | Pressure (GPa) | Largest force (eV/Å) |
| --- | --- | --- | --- | --- | --- | --- | --- | --- | --- |
| Our DFT code | r2scan+rvv10 | 500 | Sn8Si12O4Se36 | 26.833 | 11 | −255425.21826 | 5.1819 6.9608 | −0.060 | 0.0013 |
| Our DFT code | r2scan+rvv10 | 500 | Sn8Si12O4Se36 | 27.103 | 11 | −255425.19102 | 5.0446 6.8433 | −0.284 | 0.0019 |
| Our DFT code | r2scan+rvv10 | 500 | Sn8Si12O4Se36 | 27.103 | 11 | −255425.19442 | 5.0592 6.8442 | −0.280 | 0.0018 |
| Our DFT code | r2scan+rvv10 | 500 | Sn8Si12O4Se36 | 27.103 | 11 | −255425.19061 | 5.0610 6.8244 | −0.348 | 0.0018 |
| Our DFT code | r2scan+rvv10 | 500 | Sn8Si12O4Se36 | 26.833 | 11 | −255425.20395 | 5.1782 6.9588 | −0.060 | 0.0009 |
| Our DFT code | r2scan+rvv10 | 500 | Sn8Si12O4Se36 | 26.302 | 11 | −255425.18228 | 5.4519 7.1975 | 0.431 | 0.0014 |
| Our DFT code | r2scan+rvv10 | 500 | Sn8Si12O4Se36 | 27.375 | 11 | −255425.16066 | 4.9183 6.7267 | −0.499 | 0.0010 |
| Our DFT code | hse06 | 500 | Sn8Si12O4Se36 | 26.833 | 2 | −255098.51837 | 4.8584 7.2711 |  |  |
| Our DFT code | r2scan+rvv10 | 500 | Sn8Si12O4Se36 | 26.302 | 4 | −255425.17969 | 5.4519 7.2685 |  |  |
| Our DFT code | r2scan+rvv10 | 500 | Sn8Si12O4Se36 | 26.833 | 4 | −255425.21609 | 5.1819 7.0307 |  |  |
| Our DFT code | r2scan+rvv10 | 500 | Sn8Si12O4Se36 | 27.375 | 4 | −255425.15884 | 4.9183 6.7963 |  |  |
| Our DFT code | hse06 | 500 | Sn8Si12O4Se36 | 26.302 | 2 | −255098.29028 | 5.1319 7.5164 |  |  |
| Our DFT code | hse06 | 500 | Sn8Si12O4Se36 | 26.833 | 2 | −255098.53067 | 4.8563 7.2821 |  |  |
| Our DFT code | hse06 | 500 | Sn8Si12O4Se36 | 27.375 | 2 | −255098.68199 | 4.5902 7.0510 |  |  |
